# Thermodynamic integration for F1-1: K16CaPb11Br32O4

Its self-consistent runs, the preliminary ones and those for corrections included. Energies and band edges depend on the program, functional, cutoff and k-points. VASP's pressures are less well converged than its energies
| Program | Functional | Cutoff (eV) | Cell | Å³/atom | k-points | Energy (eV) | Pressure (GPa) | Largest force (eV/Å) |
| --- | --- | --- | --- | --- | --- | --- | --- | --- |
| VASP | r2scan+rvv10 | 600 | K16Ca1Pb11O4Br32 | 32.108 | 6 | −1296.98260 | 0.009 | 0.0238 |
| VASP | r2scan+rvv10 | 600 | K16Ca1Pb11O4Br32 | 38.033 | 3 | −1284.15119 | −0.138 | 2.1108 |
| VASP | r2scan+rvv10 | 600 | K32Ca2Pb22O8Br64 | 37.148 | 2 | −2572.71788 | −0.628 | 1.9834 |
| VASP | r2scan+rvv10 | 600 | K32Ca2Pb22O8Br64 | 41.970 | 2 | −2553.27892 | −0.231 | 3.0721 |
| VASP | r2scan+rvv10 | 600 | K32Ca2Pb22O8Br64 | 32.660 | 2 | −2589.05990 | 0.129 | 1.2055 |
| VASP | r2scan+rvv10 | 600 | K16Ca1Pb11O4Br32 | 45.879 | 3 | −1272.48268 | −0.970 | 5.0069 |
| VASP | r2scan+rvv10 | 600 | K32Ca2Pb22O8Br64 | 42.182 | 2 | −2553.44153 | −0.238 | 3.8011 |
| VASP | r2scan+rvv10 | 600 | K32Ca2Pb22O8Br64 | 35.920 | 2 | −2577.31851 | −0.232 | 1.7910 |
| VASP | r2scan+rvv10 | 600 | K32Ca2Pb22O8Br64 | 33.829 | 2 | −2582.30359 | 0.055 | 1.8596 |
| VASP | r2scan+rvv10 | 600 | K16Ca1Pb11O4Br32 | 45.552 | 3 | −1277.14962 | −0.681 | 1.9484 |
| VASP | r2scan+rvv10 | 600 | K32Ca2Pb22O8Br64 | 34.859 | 2 | −2583.66077 | −0.308 | 2.7174 |
| VASP | r2scan+rvv10 | 600 | K32Ca2Pb22O8Br64 | 33.352 | 2 | −2588.96076 | −0.188 | 1.2808 |
| VASP | r2scan+rvv10 | 600 | K32Ca2Pb22O8Br64 | 33.267 | 2 | −2585.39829 | 0.079 | 2.2470 |
| VASP | r2scan+rvv10 | 600 | K16Ca1Pb11O4Br32 | 43.902 | 3 | −1273.34186 | −0.175 | 2.9846 |
